# A search for the first reaction for F1-1: AcV9Sn2

Its self-consistent runs, the preliminary ones and those for corrections included. Energies and band edges depend on the cutoff and k-points, and different programs and functionals share no zero
| Program | Functional | Cutoff (eV) | Cell | Å³/atom | k-points | Energy (eV) | Pressure (GPa) | Largest force (eV/Å) |
| --- | --- | --- | --- | --- | --- | --- | --- | --- |
| VASP | r2scan+rvv10 (spin) | 500 | Ac8Sn6 | 37.606 | 3 | −704.51500 |  | 0.1273 |
| VASP | r2scan+rvv10 | 600 | Ac8Sn6 | 37.617 | 4 | −704.68203 | 0.070 | 0.0132 |
| VASP | r2scan+rvv10 (spin) | 500 | Ac8Sn6 | 37.617 | 8 | −704.67000 |  | 0.0037 |
| VASP | r2scan+rvv10 | 500 | Ac8Sn6 | 37.617 | 8 | −704.67000 |  | 0.0048 |
| VASP | r2scan+rvv10 | 600 | Ac8Sn6 | 37.617 | 10 | −704.69534 | 0.110 | 0.0041 |
| VASP | r2scan+rvv10 (spin) | 500 | V6Sn2 | 15.079 | 8 | −144.33254 |  | 0.0000 |
| VASP | r2scan+rvv10 (spin) | 600 | V6Sn2 | 14.899 | 8 | −144.42422 | 0.236 | 0.0000 |
| VASP | r2scan+rvv10 | 500 | V6Sn2 | 14.899 | 19 | −144.35977 |  | 0.0000 |
| VASP | r2scan+rvv10 (spin) | 500 | V6Sn2 | 14.899 | 19 | −144.36343 |  | 0.0000 |
| VASP | r2scan+rvv10 (spin) | 500 | V6Sn2 | 14.899 | 35 | −144.37693 |  | 0.2932 |
| VASP | r2scan+rvv10 (spin) | 500 | V6Sn2 | 14.899 | 39 | −144.36349 |  | 0.0001 |
| VASP | r2scan+rvv10 (spin) | 500 | V12Sn4 | 14.899 | 24 | −288.70995 |  | 0.0297 |
| VASP | r2scan+rvv10 (spin) | 600 | V6Sn2 | 14.899 | 58 | −144.45953 | 0.385 | 0.0706 |
| VASP | r2scan+rvv10 (spin) | 600 | V6Sn2 | 14.899 | 58 | −144.46414 | 1.761 | 0.1404 |
| VASP | r2scan+rvv10 (spin) | 500 | Ac6Sn10 | 32.275 | 7 | −665.34091 |  | 0.1778 |
| VASP | r2scan+rvv10 | 600 | Ac6Sn10 | 31.615 | 8 | −665.42763 | 0.001 | 0.0221 |
| VASP | r2scan+rvv10 (spin) | 500 | Ac6Sn10 | 31.615 | 15 | −665.32729 |  | 0.0685 |
| VASP | r2scan+rvv10 | 500 | Ac6Sn10 | 31.615 | 15 | −665.32730 |  | 0.0717 |
| VASP | r2scan+rvv10 | 600 | Ac6Sn10 | 31.615 | 24 | −665.37135 | 0.133 | 0.0768 |
| VASP | r2scan+rvv10 (spin) | 500 | V16N2 | 12.422 | 8 | −277.93485 |  | 0.2432 |
| VASP | r2scan+rvv10 (spin) | 600 | V16N2 | 12.279 | 11 | −278.25443 | 0.089 | 0.0052 |
| VASP | r2scan+rvv10 (spin) | 600 | V16N2 | 12.280 | 11 | −278.25422 | 0.043 | 0.0039 |
| VASP | r2scan+rvv10 (spin) | 500 | V16N2 | 12.279 | 21 | −277.83493 |  | 0.1390 |
| VASP | r2scan+rvv10 | 500 | V16N2 | 12.279 | 21 | −277.83493 |  | 0.1372 |
| VASP | r2scan+rvv10 (spin) | 500 | V16N2 | 12.279 | 21 | −277.83492 |  | 0.1380 |
| VASP | r2scan+rvv10 (spin) | 500 | V16N2 | 12.279 | 21 | −277.83491 |  | 0.1409 |
| VASP | r2scan+rvv10 (spin) | 500 | V16N2 | 12.279 | 35 | −277.83465 |  | 0.1397 |
| VASP | r2scan+rvv10 (spin) | 500 | V16N2 | 12.279 | 21 | −277.83489 |  | 0.1388 |
| VASP | r2scan+rvv10 (spin) | 500 | V16N2 | 12.279 | 21 | −277.83477 |  | 0.1403 |
| VASP | r2scan+rvv10 | 600 | V16N2 | 12.279 | 36 | −278.07411 | 0.368 | 0.1070 |
| VASP | r2scan+rvv10 (spin) | 500 | Ac6Sn8 | 34.195 | 6 | −616.00791 |  | 0.2539 |
| VASP | r2scan+rvv10 | 600 | Ac6Sn8 | 33.787 | 9 | −616.14610 | −0.002 | 0.0021 |
| VASP | r2scan+rvv10 (spin) | 500 | Ac6Sn8 | 33.787 | 20 | −616.04106 |  | 0.0529 |
| VASP | r2scan+rvv10 | 500 | Ac6Sn8 | 33.787 | 20 | −616.04106 |  | 0.0527 |
| VASP | r2scan+rvv10 | 600 | Ac6Sn8 | 33.787 | 32 | −616.06499 | 0.038 | 0.0425 |
